# A search for hops corrected by DFT for S1: Mg3TeI10

Its self-consistent runs
| Program | Functional | Cutoff (eV) | Cell | Å³/atom | k-points | Energy (eV) | Pressure (GPa) | Largest force (eV/Å) |
| --- | --- | --- | --- | --- | --- | --- | --- | --- |
| VASP | r2scan+rvv10 (charge -2) | 600 | Mg11Te4I40 | 37.828 | 1 | −1155.59545 | 1.235 | 0.1263 |
| VASP | r2scan+rvv10 (charge -2) | 600 | Mg11Te4I40 | 37.828 | 1 | −1155.67771 | 1.275 | 0.1579 |
| VASP | r2scan+rvv10 (charge -2) | 600 | Mg11Te4I40 | 37.828 | 1 | −1155.70754 | 1.294 | 0.0187 |
| VASP | r2scan+rvv10 (charge -2) | 600 | Mg11Te4I40 | 37.828 | 1 | −1155.68867 | 1.266 | 0.1493 |
| VASP | r2scan+rvv10 (charge -2) | 600 | Mg11Te4I40 | 37.828 | 1 | −1155.71709 | 1.288 | 0.0195 |
| VASP | r2scan+rvv10 (charge -2) | 600 | Mg11Te4I40 | 37.828 | 1 | −1155.65051 | 1.271 | 0.1635 |
| VASP | r2scan+rvv10 (charge -2) | 600 | Mg11Te4I40 | 37.828 | 1 | −1155.67721 | 1.294 | 0.0195 |
| VASP | r2scan+rvv10 (charge -2) | 600 | Mg11Te4I40 | 37.828 | 1 | −1154.93341 | 1.429 | 0.1654 |
| VASP | r2scan+rvv10 (charge -2) | 600 | Mg11Te4I40 | 37.828 | 1 | −1154.96785 | 1.441 | 0.0324 |
| VASP | r2scan+rvv10 (charge -2) | 600 | Mg11Te4I40 | 37.828 | 1 | −1155.01156 | 1.386 | 0.1595 |
| VASP | r2scan+rvv10 (charge -2) | 600 | Mg11Te4I40 | 37.828 | 1 | −1155.04237 | 1.409 | 0.0216 |
| VASP | r2scan+rvv10 (charge -2) | 600 | Mg11Te4I40 | 37.828 | 1 | −1154.96384 | 1.404 | 0.1618 |
| VASP | r2scan+rvv10 (charge -2) | 600 | Mg11Te4I40 | 37.828 | 1 | −1154.99679 | 1.425 | 0.0174 |
| VASP | r2scan+rvv10 (charge -2) | 600 | Mg11Te4I40 | 37.828 | 1 | −1154.98246 | 1.388 | 0.1412 |
| VASP | r2scan+rvv10 (charge -2) | 600 | Mg11Te4I40 | 37.828 | 1 | −1155.01589 | 1.415 | 0.0206 |
| VASP | r2scan+rvv10 (charge -2) | 600 | Mg11Te4I40 | 37.828 | 1 | −1154.95378 | 1.400 | 0.1466 |
| VASP | r2scan+rvv10 (charge -2) | 600 | Mg11Te4I40 | 37.828 | 1 | −1154.99751 | 1.421 | 0.0304 |
